# The linear electro-optic effect: Na15TaVSbO15, polymorph F1

The nominal charges in Na15TaVSbO15 are Na +1, Ta +5, V +5, Sb +5 and O -2.

The state of this polymorph that was run is F1-1.

The modes are from r²SCAN+rVV10, and the response to a field from r²SCAN, in our DFT code.

A field changes the inverse of ε∞ by r times the field, which is the linear electro-optic effect. In a field too fast for the crystal to change its shape, r has two parts. The electrons' is −4d/n⁴ along a principal axis, from the second-harmonic tensor d that was calculated with the piezoelectricity. In pm/V, with the light's pairs xx, yy, zz, yz, xz and xy as rows and the field along x, y and z as columns, it is:

```
-0.417   0.000  -0.016
 0.228   0.000  -0.190
-0.289   0.000   0.901
 0.000  -0.198   0.000
-0.017   0.000  -0.274
 0.000   0.227   0.000
```

The ions' part comes from modes that both carry a dipole p and have a Raman tensor R. A field E moves the mode by p·E/ω², which changes ε∞ by 4πR/V times that. The dipoles and tensors are those calculated for the infrared and Raman spectra. Each mode gives the following to r₁₁, the largest entry of the whole, and to its own largest entry, in pm/V:

| cm⁻¹ | Symmetry | Size of p (e/√amu) | Size of R (Å²/√amu) | To r₁₁ | Its largest |
| --- | --- | --- | --- | --- | --- |
| 76.5 | A′ | 0.2050 | 0.176 | -0.1209 | 0.4217 |
| 84.2 | A″ | 0.2223 | 0.370 | 0.0000 | 0.5843 |
| 94.7 | A′ | 0.1166 | 0.084 | -0.0328 | 0.0602 |
| 96.4 | A″ | 0.1035 | 0.038 | 0.0000 | 0.0209 |
| 103.7 | A′ | 0.0392 | 0.206 | -0.0048 | 0.0683 |
| 109.9 | A″ | 0.0456 | 0.263 | 0.0000 | 0.0653 |
| 123.5 | A″ | 0.1610 | 0.203 | 0.0000 | 0.1432 |
| 125.8 | A′ | 0.2175 | 0.188 | -0.0882 | 0.1858 |
| 129.2 | A″ | 0.0878 | 0.059 | 0.0000 | 0.0199 |
| 133.9 | A″ | 0.1614 | 0.365 | 0.0000 | 0.2031 |
| 135.7 | A′ | 0.1670 | 0.244 | -0.0185 | 0.1793 |
| 149.6 | A′ | 0.3344 | 0.247 | -0.0882 | 0.2292 |
| 154.1 | A′ | 0.1723 | 0.485 | 0.1070 | 0.2582 |
| 157.8 | A″ | 0.1197 | 0.044 | 0.0000 | 0.0141 |
| 158.9 | A″ | 0.1895 | 0.186 | 0.0000 | 0.0931 |
| 160.2 | A′ | 0.1795 | 0.462 | -0.1575 | 0.1575 |
| 165.8 | A″ | 0.2063 | 0.166 | 0.0000 | 0.0766 |
| 171.5 | A′ | 0.1276 | 0.284 | 0.0005 | 0.1124 |
| 174.1 | A′ | 0.1526 | 0.325 | 0.0632 | 0.1276 |
| 174.4 | A″ | 0.0720 | 0.503 | 0.0000 | 0.0600 |
| 181.3 | A′ | 0.1202 | 0.279 | 0.0612 | 0.0612 |
| 181.4 | A″ | 0.0186 | 0.049 | 0.0000 | 0.0015 |
| 182.6 | A′ | 0.2989 | 0.250 | 0.0170 | 0.1362 |
| 186.2 | A″ | 0.2677 | 0.067 | 0.0000 | 0.0355 |
| 189.5 | A′ | 0.0436 | 0.588 | -0.0291 | 0.0470 |
| 190.5 | A″ | 0.0590 | 0.095 | 0.0000 | 0.0092 |
| 197.2 | A″ | 0.1619 | 0.259 | 0.0000 | 0.0670 |
| 201.2 | A′ | 0.2317 | 0.336 | -0.0738 | 0.1785 |
| 205.8 | A′ | 0.0952 | 0.238 | -0.0481 | 0.0481 |
| 207.6 | A″ | 0.2004 | 0.154 | 0.0000 | 0.0403 |
| 211.5 | A″ | 0.0011 | 0.098 | 0.0000 | 0.0001 |
| 212.6 | A′ | 0.3046 | 0.531 | 0.0943 | 0.2119 |
| 218.4 | A′ | 0.2038 | 0.279 | 0.0117 | 0.0705 |
| 220.3 | A″ | 0.0844 | 0.075 | 0.0000 | 0.0063 |
| 222.5 | A′ | 0.0973 | 0.399 | -0.0297 | 0.0516 |
| 227.3 | A″ | 0.0471 | 0.322 | 0.0000 | 0.0195 |
| 230.2 | A′ | 0.2992 | 0.413 | 0.0112 | 0.1481 |
| 237.4 | A′ | 0.2054 | 0.449 | -0.0581 | 0.0909 |
| 240.8 | A″ | 0.2328 | 0.069 | 0.0000 | 0.0193 |
| 243.5 | A″ | 0.0041 | 0.345 | 0.0000 | 0.0015 |
| 243.5 | A′ | 0.0523 | 0.477 | 0.0206 | 0.0208 |
| 247.9 | A′ | 0.1756 | 0.451 | -0.0653 | 0.0808 |
| 252.5 | A″ | 0.0732 | 0.086 | 0.0000 | 0.0068 |
| 254.3 | A″ | 0.0503 | 0.067 | 0.0000 | 0.0036 |
| 258.1 | A′ | 0.1626 | 0.722 | 0.0677 | 0.1152 |
| 262.9 | A″ | 0.0721 | 0.165 | 0.0000 | 0.0113 |
| 268.6 | A″ | 0.1146 | 0.130 | 0.0000 | 0.0142 |
| 269.5 | A′ | 0.1645 | 0.996 | 0.0832 | 0.1434 |
| 271.2 | A″ | 0.1196 | 0.173 | 0.0000 | 0.0159 |
| 271.3 | A′ | 0.3423 | 0.401 | 0.0260 | 0.1260 |
| 279.4 | A′ | 0.2550 | 0.727 | 0.1352 | 0.1391 |
| 282.6 | A′ | 0.2466 | 1.137 | -0.1014 | 0.1726 |
| 286.9 | A″ | 0.2109 | 0.472 | 0.0000 | 0.0801 |
| 289.3 | A′ | 0.1496 | 0.371 | -0.0147 | 0.0419 |
| 297.0 | A″ | 0.4370 | 0.379 | 0.0000 | 0.1247 |
| 298.7 | A′ | 0.4025 | 0.749 | -0.0717 | 0.2533 |
| 309.2 | A′ | 0.1537 | 0.455 | 0.0245 | 0.0319 |
| 313.6 | A″ | 0.0815 | 0.206 | 0.0000 | 0.0113 |
| 321.4 | A′ | 0.4622 | 0.252 | 0.0280 | 0.0484 |
| 330.3 | A″ | 0.0757 | 0.473 | 0.0000 | 0.0198 |
| 335.0 | A″ | 0.0799 | 1.259 | 0.0000 | 0.0619 |
| 335.6 | A′ | 0.6773 | 0.540 | -0.0295 | 0.2922 |
| 343.1 | A″ | 0.1755 | 0.512 | 0.0000 | 0.0503 |
| 350.6 | A′ | 0.1322 | 1.238 | -0.0989 | 0.0989 |
| 356.1 | A″ | 0.2824 | 0.504 | 0.0000 | 0.0779 |
| 369.3 | A″ | 0.3438 | 0.632 | 0.0000 | 0.1064 |
| 377.2 | A′ | 0.4698 | 0.708 | -0.0845 | 0.1598 |
| 380.7 | A′ | 0.0454 | 0.461 | 0.0021 | 0.0087 |
| 386.0 | A″ | 0.1834 | 0.758 | 0.0000 | 0.0599 |
| 392.8 | A′ | 0.6908 | 1.005 | -0.2634 | 0.2634 |
| 396.5 | A″ | 0.2472 | 0.109 | 0.0000 | 0.0108 |
| 405.3 | A′ | 0.7638 | 0.886 | 0.3146 | 0.3146 |
| 407.9 | A″ | 1.1595 | 0.386 | 0.0000 | 0.1665 |
| 410.5 | A′ | 0.9019 | 0.289 | -0.0633 | 0.0649 |
| 416.0 | A′ | 0.5934 | 0.374 | -0.0163 | 0.0788 |
| 433.3 | A″ | 0.2994 | 0.089 | 0.0000 | 0.0099 |
| 446.2 | A′ | 0.4775 | 0.769 | 0.1041 | 0.1333 |
| 449.6 | A′ | 0.1360 | 0.332 | 0.0071 | 0.0143 |
| 449.7 | A″ | 0.3795 | 0.672 | 0.0000 | 0.0817 |
| 454.9 | A′ | 0.2651 | 0.464 | -0.0022 | 0.0419 |
| 462.5 | A″ | 0.5516 | 0.141 | 0.0000 | 0.0214 |
| 488.0 | A′ | 0.4863 | 0.613 | 0.0619 | 0.0646 |
| 489.8 | A′ | 0.4168 | 0.369 | -0.0171 | 0.0414 |
| 510.5 | A′ | 0.6556 | 0.938 | -0.1013 | 0.1354 |
| 512.0 | A″ | 0.8033 | 0.216 | 0.0000 | 0.0360 |
| 535.1 | A′ | 0.5864 | 1.221 | -0.2107 | 0.2107 |
| 538.9 | A″ | 0.7530 | 0.168 | 0.0000 | 0.0253 |
| 565.0 | A″ | 0.2130 | 0.617 | 0.0000 | 0.0271 |
| 578.7 | A′ | 0.7194 | 0.836 | 0.0374 | 0.1423 |
| 609.9 | A′ | 0.1864 | 1.403 | 0.0197 | 0.0378 |
| 659.1 | A′ | 0.6678 | 0.896 | 0.0195 | 0.1044 |
| 774.3 | A′ | 0.4598 | 1.943 | -0.0511 | 0.0695 |
| 792.9 | A′ | 0.8717 | 2.183 | 0.0413 | 0.1663 |
| 819.9 | A″ | 0.7854 | 1.452 | 0.0000 | 0.1084 |
| 825.4 | A′ | 0.6082 | 3.826 | -0.1796 | 0.2485 |
| 851.3 | A′ | 0.6232 | 3.517 | 0.1264 | 0.1709 |

Together with the electrons' part, the tensor at zero strain is:

```
-1.052   0.000  -0.446
-0.186   0.000  -0.335
-0.173   0.000   0.412
 0.000  -0.925   0.000
-0.116   0.000   0.057
 0.000   0.350   0.000
```

So r₁₁ is -0.417 from the electrons plus -0.635 from the ions, or -1.052 pm/V. The bound on d gives an error of 0.094, an error of 0.803 Å² in each atom's Raman slopes 0.477, the tests of the frequencies 0.001 and the error of ε∞ 0.011, which is 0.486 in quadrature. A slow field also strains the crystal, which adds a part that isn't included. The light's frequency is taken as zero.

The error bars are numerical, and rounded up. They leave out the functional's own error, which is usually the larger, and all effects of temperature.
